# Optical properties: CsNa5O3, polymorph S3

The nominal charges in CsNa5O3 are Cs +1, Na +1 and O -2.

Optical properties of CsNa5O3 in polymorph S3
Structure: S3 (P-1), 18 atoms
Method: independent electrons in r²SCAN+rVV10, shifted by 0.73 eV to HSE06's gap
Left out: excitons, local fields (not in the ±; a field response has them), transitions that need a phonon, spin–orbit coupling in the spectrum, bands over 24 eV up
Not converged: absorption just above the edge, and so its onset and a film's efficiency
Not in the ±: HSE06's gap may not have fully settled


VASP, diagonal of the static dielectric tensor before the shift (principal values and birefringence use the whole tensor)
     E(ev)        X           Y           Z
    0.000000    3.359668    3.351091    3.414738

VASP, HSE06's levels at the band edges (eV)
 k-point    14 :       0.0000    0.1429    0.0000
  band No.  band energies     occupation
     61       0.7284      2.00000
     62       0.7550      2.00000
     63       3.8092      0.00000
     64       5.1513      0.00000
 k-point     1 :       0.0000    0.0000    0.0000
  band No.  band energies     occupation
     61       0.7534      2.00000
     62       0.7542      2.00000
     63       3.3964      0.00000
     64       4.6151      0.00000

Direct transitions in r²SCAN+rVV10, with oscillator strengths f along x, y, z
lowest: 1.923 eV at Γ, (O p 99%) → (Cs s 53% and Cs p 27%), f = 0.1100, 0.1062, 0.0001

First and highest prominent peaks of the mean ε₂ below 13 eV
3.76 eV: 2.47, O p → Cs d 27% and O p → Cs p 25%
5.16 eV: 4.03, O p → Cs d 41% and O p → Cs p 14%
7.32 eV: 2.69, O p → O p 34% and O p → Cs d 22%

Colour of daylight after 10 µm (CIELAB)
after the shift: L* 99, a* -25, b* 68
with no shift: L* 17, a* 58, b* 29

Values (± is the change between k-meshes, and at least the last digit)
Gap in r²SCAN+rVV10 (eV): 1.91
Gap in HSE06 (eV): 2.64 ± 0.01
Least direct gap after the shift (eV): 2.65 ± 0.01
Gap in HSE06 with r²SCAN's spin–orbit change (eV): 2.65 ± 0.01
Mean electronic permittivity after the shift: 3.11 ± 0.01
Most that the missing bands could add to it, by the sum rule: 0.57
Mean permittivity with no shift: 3.37
Mean index at 589 nm: 1.861 ± 0.001
Birefringence at 589 nm without local fields: 0.022 ± 0.003
Energy at which absorption first reaches 1 per µm (eV): 2.79 ± 0.06
Absorption 0.5 eV above the least direct gap (1/µm): 5.4 ± 0.6
Exciton's radius in the hydrogen model (Å): 2.8 (under the model's least radius, 8; binding: no value)
Ideal solar efficiency of a 500 nm film (%): 7.6 ± 0.4
Solar limit of a perfect absorber with the same gap (%): 9.9 ± 0.1



Wall time and hardware
Rough PBE steps, only to start the orbitals (for the spectrum), in VASP at 600 eV, 18 atoms of S3 (P-1), 25 k-points, 80 bands: 96 s on 16 CPU cores (AMD EPYC)
r²SCAN+rVV10, self-consistent (for the spectrum), in VASP at 600 eV, 18 atoms of S3 (P-1), 25 k-points, 80 bands: 197 s on 16 CPU cores (AMD EPYC)
r²SCAN+rVV10, dielectric function at the held density (for the spectrum), in VASP at 600 eV, 18 atoms of S3 (P-1), 50 k-points, 160 bands: 385 s on 16 CPU cores (AMD EPYC)
r²SCAN+rVV10, dielectric function at the held density (for the spectrum), in VASP at 600 eV, 18 atoms of S3 (P-1), 169 k-points, 160 bands: 1129 s on 16 CPU cores (AMD EPYC)
r²SCAN+rVV10, dipoles at single k-points at the held density (for the spectrum), in VASP at 600 eV, 18 atoms of S3 (P-1), 3 k-points, 96 bands: 25 s on 16 CPU cores (AMD EPYC)
Rough PBE steps, only to start the orbitals (for HSE06's gap), in VASP at 500 eV, 18 atoms of S3 (P-1), 13 k-points, 80 bands: 64 s on 16 CPU cores (Intel(R) Xeon(R) Processor @ 2.80GHz)
r²SCAN, self-consistent (for HSE06's gap), in VASP at 500 eV, 18 atoms of S3 (P-1), 13 k-points, 80 bands: 99 s on 16 CPU cores (Intel(R) Xeon(R) Processor @ 2.80GHz)
r²SCAN, continued with the band edges' points (for HSE06's gap), in VASP at 500 eV, 18 atoms of S3 (P-1), 14 k-points, 79 bands: 91 s on 16 CPU cores (Intel(R) Xeon(R) Processor @ 2.80GHz)
HSE06, self-consistent from converged r²SCAN orbitals (for HSE06's gap), in VASP at 500 eV, 18 atoms of S3 (P-1), 14 k-points, 70 bands: 1048 s on 16 CPU cores (Intel(R) Xeon(R) Processor @ 2.80GHz)
Rough PBE steps, only to start the orbitals (for the error bar of HSE06's gap), in VASP at 500 eV, 18 atoms of S3 (P-1), 10 k-points, 79 bands: 19 s on 16 CPU cores (AMD EPYC)
r²SCAN, self-consistent (for the error bar of HSE06's gap), in VASP at 500 eV, 18 atoms of S3 (P-1), 10 k-points, 79 bands: 47 s on 16 CPU cores (AMD EPYC)
r²SCAN, continued with the band edges' points (for the error bar of HSE06's gap), in VASP at 500 eV, 18 atoms of S3 (P-1), 11 k-points, 79 bands: 50 s on 16 CPU cores (AMD EPYC)
HSE06, self-consistent from converged r²SCAN orbitals (for the error bar of HSE06's gap), in VASP at 500 eV, 18 atoms of S3 (P-1), 11 k-points, 72 bands: 576 s on 16 CPU cores (AMD EPYC)
Rough PBE steps, only to start the orbitals (for the spin–orbit change), in VASP at 500 eV, 18 atoms of S3 (P-1), 10 k-points, 79 bands: 22 s on 16 CPU cores (AMD EPYC)
r²SCAN, self-consistent (for the spin–orbit change), in VASP at 500 eV, 18 atoms of S3 (P-1), 10 k-points, 79 bands: 55 s on 16 CPU cores (AMD EPYC)
r²SCAN, continued with the band edges' points (for the spin–orbit change), in VASP at 500 eV, 18 atoms of S3 (P-1), 11 k-points, 79 bands: 59 s on 16 CPU cores (AMD EPYC)
Rough PBE steps, only to start the orbitals of spinors (for the spin–orbit change), in VASP at 500 eV, 18 atoms of S3 (P-1), 10 k-points, 158 bands: 96 s on 16 CPU cores (AMD EPYC)
r²SCAN with spin–orbit coupling, self-consistent (for the spin–orbit change), in VASP at 500 eV, 18 atoms of S3 (P-1), 10 k-points, 158 bands: 496 s on 16 CPU cores (AMD EPYC)
r²SCAN with spin–orbit coupling, continued with the band edges' points (for the spin–orbit change), in VASP at 500 eV, 18 atoms of S3 (P-1), 11 k-points, 158 bands: 246 s on 16 CPU cores (AMD EPYC)

Further known sources of error: the limited number of empty bands; the electrons' incomplete convergence.
